# A search for the whole electrode reaction for S135: AgB3PbF12

Its self-consistent runs, the preliminary ones and those for corrections included. Energies and band edges depend on the cutoff and k-points, and different programs and functionals share no zero
| Program | Functional | Cutoff (eV) | Cell | Å³/atom | k-points | Energy (eV) | Pressure (GPa) | Largest force (eV/Å) |
| --- | --- | --- | --- | --- | --- | --- | --- | --- |
| VASP | r2scan+rvv10 (spin) | 500 | Ag4B4F16 | 11.825 | 10 | −209.75626 |  | 0.1112 |
| VASP | r2scan+rvv10 | 600 | Ag4B4F16 | 11.425 | 6 | −209.84286 | −0.030 | 0.0117 |
| VASP | r2scan+rvv10 | 600 | Ag4B4F16 | 11.425 | 24 | −209.84324 | −0.037 | 0.0128 |
| VASP | r2scan+rvv10 (spin) | 500 | Pb1B2F8 | 12.347 | 13 | −125.56427 |  | 0.0981 |
| VASP | r2scan+rvv10 | 600 | Pb1B2F8 | 11.825 | 12 | −125.56887 | 0.038 | 0.0182 |
| VASP | r2scan+rvv10 | 600 | Pb1B2F8 | 11.825 | 55 | −125.56881 | 0.003 | 0.0193 |
| VASP | r2scan+rvv10 (spin) | 500 | Li16Ag10 | 16.644 | 4 | −255.78472 |  | 0.0268 |
| VASP | r2scan+rvv10 | 600 | Li16Ag10 | 16.288 | 4 | −256.07207 | 0.005 | 0.0150 |
| VASP | r2scan+rvv10 (spin) | 500 | Li16Ag10 | 16.288 | 8 | −255.66946 |  | 0.0608 |
| VASP | r2scan+rvv10 | 500 | Li16Ag10 | 16.288 | 8 | −255.66945 |  | 0.0631 |
| VASP | r2scan+rvv10 | 600 | Li16Ag10 | 16.288 | 10 | −255.95654 | 0.003 | 0.0563 |
| VASP | r2scan+rvv10 (spin) | 500 | Li8B7 | 10.120 | 10 | −87.21470 |  | 0.0824 |
| VASP | r2scan+rvv10 | 600 | Li8B7 | 10.092 | 14 | −87.23189 | 0.002 | 0.0067 |
| VASP | r2scan+rvv10 | 600 | Li8B7 | 10.092 | 42 | −87.24188 | −0.116 | 0.0066 |
| VASP | r2scan+rvv10 (spin) | 500 | Li1F1 | 8.176 | 20 | −13.27824 |  | 0.0000 |
| VASP | r2scan+rvv10 | 600 | Li1F1 | 7.865 | 16 | −13.28396 | 0.098 | 0.0000 |
| VASP | r2scan+rvv10 | 600 | Li1F1 | 7.865 | 56 | −13.28395 | −0.220 | 0.0000 |
| VASP | r2scan+rvv10 (spin) | 500 | Li30Pb8 | 19.322 | 3 | −579.78256 |  | 0.0607 |
| VASP | r2scan+rvv10 | 600 | Li30Pb8 | 19.121 | 4 | −580.10904 | 0.015 | 0.0140 |
| VASP | r2scan+rvv10 | 600 | Li30Pb8 | 19.121 | 8 | −580.08050 | −0.079 | 0.0131 |
| VASP | r2scan+rvv10 (spin) | 500 | Ag2Li2 | 15.945 | 12 | −46.17970 |  | 0.0000 |
| VASP | r2scan+rvv10 | 600 | Ag2Li2 | 15.832 | 21 | −46.16756 | −0.049 | 0.0000 |
| VASP | r2scan+rvv10 (spin) | 500 | Ag2Li2 | 15.832 | 48 | −46.18369 |  | 0.0000 |
| VASP | r2scan+rvv10 | 500 | Ag2Li2 | 15.832 | 48 | −46.18368 |  | 0.0000 |
| VASP | r2scan+rvv10 | 600 | Ag2Li2 | 15.832 | 180 | −46.22216 | −0.615 | 0.0000 |
| VASP | r2scan+rvv10 (spin) | 500 | Li7Pb2 | 18.261 | 7 | −142.82864 |  | 0.0860 |
| VASP | r2scan+rvv10 | 600 | Li7Pb2 | 18.223 | 12 | −143.01987 | 0.019 | 0.0058 |
| VASP | r2scan+rvv10 | 600 | Li7Pb2 | 18.223 | 44 | −142.94911 | −0.070 | 0.0197 |
